# Charges and bonding: Ga2Ir3Pb3O12, polymorph S77

Calculated with VASP (r²SCAN+rVV10 and r²SCAN).

The nominal charges in Ga2Ir3Pb3O12 are Ga +3, Ir +4, Pb +2 and O -2.

Charges and bonding of Ga2Ir3Pb3O12 in polymorph S77
Structure: S77 (P1), 40 atoms
Spins at the start: parallel, as relaxed; U − J: none
Moments at the end in S77 (P1), which didn't keep to the start (μB; no other start was run): Ir +0.07, +0.35, +0.55, -0.01
Method: Bader basins of the density in r²SCAN with rVV10, by critic2

Bader charges (e) and basin volumes (Å³), as each element's mean (± is the change with lighter settings, and at least 0.01)
Ga: +1.91 ± 0.01, nominal charge +3, volume 8.1, sites from +1.89 to +1.95
Ir: +1.71 ± 0.01, nominal charge +4, volume 12.7, sites from +1.60 to +1.77
Pb: +1.38 ± 0.01, nominal charge +2, volume 20.4, sites from +1.34 to +1.43
O: -1.09 ± 0.01, nominal charge -2, volume 11.5, sites from -1.28 to -0.90
Nominal charges are assumed with the formula, for every polymorph alike, and need not be this structure's oxidation states

Hirshfeld charges (e), as each element's mean
Ga +0.43, Ir +0.32, Pb +0.48, O -0.27

Least density on the line between neighbours (e/Å³), as a mean, with their mean distance and the ELF there
Ir–O: 0.84 at 2.01 Å, ELF 0.24
Ga–O: 0.69 at 1.94 Å, ELF 0.23
Pb–O: 0.31 at 2.52 Å, ELF 0.15
Ir–Pb: 0.14 at 3.24 Å, ELF 0.10
Pb–Pb: 0.14 at 3.20 Å, ELF 0.11
Ga–Pb: 0.10 at 3.21 Å, ELF 0.06

Range of the smooth density's electrostatic energy at the nuclei, among each element's sites (eV; not core levels: no exchange, correlation or one-centre terms)
Ga 0.96, Ir 0.78, Pb 1.20, O 2.19

Moments of 0.1 μB or more, in spheres (radii O 0.84 Å, Ir 0.86 Å; the spin outside is missed, so projected moments can be larger)
Ir +0.35, +0.12, +0.55; O +0.18, +0.21, +0.20, +0.11

Wall time and hardware
r²SCAN+rVV10, self-consistent (for the charges), in VASP at 600 eV, 40 atoms of S77 (P1), 50 k-points, 236 bands: 10518 s on 16 CPU cores (AMD EPYC)
r²SCAN+rVV10, ELF of converged orbitals (for the charges), in VASP at 600 eV, 40 atoms of S77 (P1), 50 k-points, 236 bands: 49 s on 16 CPU cores (AMD EPYC)
r²SCAN, self-consistent (for the charges' error bars), in VASP at 500 eV, 40 atoms of S77 (P1), 16 k-points, 236 bands: 2699 s on 16 CPU cores (AMD EPYC)
Bader basins in critic2, 40 atoms of S77 (P1), grid 54×216×240: 9.2 s with 16 CPU threads (AMD EPYC)
Hirshfeld charges in critic2, 40 atoms of S77 (P1), grid 54×216×240: 19.4 s with 16 CPU threads (AMD EPYC)
